# Searches of neighbouring compositions: Ba12Mg7Be2As6Cl24

DFT here is VASP in r²SCAN+rVV10. “The potential” is a learned interatomic potential.

Be3As2, as DFT relaxed it:
P-421m; a 5.972, b 5.972, c 3.988, α 90.0, β 90.0, γ 90.0
Be 4e 0.137 0.637 0.746
Be 2b 0.000 0.000 0.500
As 4e 0.232 0.268 0.765
Be has 4 As at 2.24–2.37 Å.

The relaxation of Be3As2 on the coarser k-mesh, printed by the script:
step  energy/eV  volume/Å³  force/(eV/Å)  pressure/GPa  cycles
   1   -85.1031    140.901        0.0497         0.871       9
   2     -85.11    142.125        0.0325         -0.04       9
   3  -85.11044     142.22        0.0054        -0.049       8

VASP's OSZICAR for Be3As2, on the final 6×4×4 k-mesh:
       N       E                     dE             d eps       ncg     rms          rms(c)
DAV:   1    -0.851593796082E+02   -0.85159E+02   -0.24283E+00  2732   0.100E+01    0.115E+00
DAV:   2    -0.851292199573E+02    0.30160E-01   -0.65921E-02  3248   0.229E+00    0.595E-01
DAV:   3    -0.851255820949E+02    0.36379E-02   -0.48913E-02  3280   0.135E+00    0.183E-01
DAV:   4    -0.851253972707E+02    0.18482E-03   -0.32360E-03  3092   0.546E-01    0.127E-01
DAV:   5    -0.851254449247E+02   -0.47654E-04   -0.55139E-04  3364   0.274E-01    0.447E-02
DAV:   6    -0.851254276115E+02    0.17313E-04   -0.13548E-04  3204   0.109E-01    0.112E-02
DAV:   7    -0.851254279162E+02   -0.30468E-06   -0.13185E-05  2376   0.351E-02
   1 F= -.85125428E+02 E0= -.85125424E+02  d E =-.690580E-05

Mg7Be2As6, as DFT relaxed it:
P31m; a 7.003, b 7.003, c 6.914, α 90.0, β 90.0, γ 120.0
Mg 3c 0.635 0.000 0.474
Mg 1a 0.000 0.000 0.743
Mg 3c 0.297 0.000 0.113
Be 2b 0.667 0.333 0.938
As 2b 0.667 0.333 0.285
As 3c 0.642 0.000 0.854
As 1a 0.000 0.000 0.360
Mg has 4 or 6 As at 2.59–3.01 Å; Be has 4 As at 2.33–2.40 Å.

The relaxation of Mg7Be2As6 on the coarser k-mesh, printed by the script:
step   energy/eV  volume/Å³  force/(eV/Å)  pressure/GPa  cycles
   1  -132.29957    293.341        0.0463         0.099      11
   2   -132.2785    299.247        0.0465        -1.157       8
   3  -132.30077    293.625         0.004         0.089       7

VASP's OSZICAR for Mg7Be2As6, on the final 4×4×4 k-mesh:
       N       E                     dE             d eps       ncg     rms          rms(c)
DAV:   1    -0.132395937141E+03   -0.13240E+03   -0.40191E+00  2176   0.111E+01    0.155E+00
DAV:   2    -0.132331506093E+03    0.64431E-01   -0.16513E-01  2484   0.288E+00    0.847E-01
DAV:   3    -0.132316943428E+03    0.14563E-01   -0.12439E-01  2464   0.174E+00    0.264E-01
DAV:   4    -0.132315867810E+03    0.10756E-02   -0.11385E-02  2424   0.790E-01    0.165E-01
DAV:   5    -0.132315951109E+03   -0.83299E-04   -0.80164E-04  2476   0.199E-01    0.856E-02
DAV:   6    -0.132315849414E+03    0.10169E-03   -0.53377E-04  2668   0.186E-01    0.277E-02
DAV:   7    -0.132315843595E+03    0.58192E-05   -0.53865E-05  2212   0.525E-02    0.177E-02
DAV:   8    -0.132315847359E+03   -0.37635E-05   -0.16656E-05  2140   0.275E-02
   1 F= -.13231585E+03 E0= -.13231585E+03  d E =-.472522E-16

Mg2BeAs2, as DFT relaxed it:
I-42d; a 5.685, b 5.685, c 10.799, α 90.0, β 90.0, γ 90.0
Mg 8d 0.824 0.750 0.625
Be 4a 0.500 0.000 0.750
As 8d 0.250 0.213 0.875
Mg has 6 As at 2.64–3.05 Å; Be has 4 As at 2.30 Å.

The relaxation of Mg2BeAs2 on the coarser k-mesh, printed by the script:
step  energy/eV  volume/Å³  force/(eV/Å)  pressure/GPa  cycles
   1  -87.75825    174.369        0.0454         0.206      10
   2  -87.74416    177.879        0.0427        -1.211       8
   3  -87.76077    174.523        0.0076         0.026       8

VASP's OSZICAR for Mg2BeAs2, on the final 5×5×4 k-mesh:
       N       E                     dE             d eps       ncg     rms          rms(c)
DAV:   1    -0.878056340731E+02   -0.87806E+02   -0.25793E+00  3768   0.100E+01    0.119E+00
DAV:   2    -0.877763799525E+02    0.29254E-01   -0.82177E-02  4404   0.237E+00    0.642E-01
DAV:   3    -0.877690867316E+02    0.72932E-02   -0.64846E-02  4392   0.145E+00    0.217E-01
DAV:   4    -0.877682597346E+02    0.82700E-03   -0.35957E-03  4236   0.528E-01    0.154E-01
DAV:   5    -0.877680449473E+02    0.21479E-03   -0.96380E-04  4616   0.363E-01    0.461E-02
DAV:   6    -0.877680108687E+02    0.34079E-04   -0.13169E-04  4512   0.110E-01    0.130E-02
DAV:   7    -0.877680134095E+02   -0.25408E-05   -0.14540E-05  3488   0.302E-02
   1 F= -.87768013E+02 E0= -.87767996E+02  d E =-.349265E-04

Mg2AsCl, as DFT relaxed it:
P21/m; a 4.120, b 4.759, c 9.093, α 90.0, β 95.9, γ 90.0
Mg 2e 0.256 0.750 0.533
Mg 2e 0.164 0.750 0.161
As 2e 0.712 0.750 0.344
Cl 2e 0.769 0.750 0.924
Mg has 4 or 5 As/Cl at 2.53–2.68 Å.

The relaxation of Mg2AsCl on the coarser k-mesh, printed by the script:
step  energy/eV  volume/Å³  force/(eV/Å)  pressure/GPa  cycles
   1  -66.39732    177.351        0.0438         0.115       8
   2  -66.38751    180.914        0.0352        -0.672       9
   3  -66.39876    177.347        0.0064         0.024       9

VASP's OSZICAR for Mg2AsCl, on the final 6×5×3 k-mesh:
       N       E                     dE             d eps       ncg     rms          rms(c)
DAV:   1    -0.664552302751E+02   -0.66455E+02   -0.16987E+00  2680   0.898E+00    0.133E+00
DAV:   2    -0.664390328803E+02    0.16197E-01   -0.65441E-02  3104   0.204E+00    0.792E-01
DAV:   3    -0.664352760720E+02    0.37568E-02   -0.35277E-02  3024   0.103E+00    0.200E-01
DAV:   4    -0.664348194469E+02    0.45663E-03   -0.28594E-03  3312   0.469E-01    0.135E-01
DAV:   5    -0.664347364974E+02    0.82949E-04   -0.48062E-04  3336   0.206E-01    0.240E-02
DAV:   6    -0.664347422904E+02   -0.57930E-05   -0.52722E-05  3048   0.564E-02    0.149E-02
DAV:   7    -0.664347415623E+02    0.72817E-06   -0.65195E-06  2496   0.207E-02
   1 F= -.66434742E+02 E0= -.66434742E+02  d E =-.717940E-25

BaBe2As2, as DFT relaxed it:
I4/mmm; a 3.863, b 3.863, c 13.141, α 90.0, β 90.0, γ 90.0
Ba 2a 0.000 0.000 0.000
Be 4d 0.500 0.000 0.750
As 4e 0.500 0.500 0.850
Ba has 8 As at 3.37 Å; Be has 4 As at 2.33 Å.

The relaxation of BaBe2As2 on the coarser k-mesh, printed by the script:
step  energy/eV  volume/Å³  force/(eV/Å)  pressure/GPa  cycles
   1  -68.58909     99.154        0.1045        -0.544       8
   2  -68.59118     97.183        0.0816         0.741       9
   3  -68.59457     98.116        0.0803        -0.166      11
   4  -68.59608     98.058        0.0017        -0.003      10

VASP's OSZICAR for BaBe2As2, on the final 6×6×4 k-mesh:
       N       E                     dE             d eps       ncg     rms          rms(c)
DAV:   1    -0.686356966303E+02   -0.68636E+02   -0.15534E+00  4256   0.822E+00    0.101E+00
DAV:   2    -0.686201601863E+02    0.15536E-01   -0.67573E-02  5232   0.273E+00    0.600E-01
DAV:   3    -0.686155989849E+02    0.45612E-02   -0.35126E-02  5048   0.119E+00    0.161E-01
DAV:   4    -0.686152252623E+02    0.37372E-03   -0.55232E-03  4784   0.680E-01    0.119E-01
DAV:   5    -0.686153067860E+02   -0.81524E-04   -0.28731E-04  4640   0.142E-01    0.628E-02
DAV:   6    -0.686153145040E+02   -0.77180E-05   -0.93363E-05  5120   0.104E-01    0.124E-02
DAV:   7    -0.686153142640E+02    0.23998E-06   -0.12009E-05  4624   0.243E-02
   1 F= -.68615314E+02 E0= -.68615314E+02  d E =-.360948E-17

Ba2AsCl, as DFT relaxed it:
R-3m; a 4.724, b 4.724, c 22.302, α 90.0, β 90.0, γ 120.0
Ba 6c 0.000 0.000 0.244
As 3b 0.333 0.667 0.167
Cl 3a 0.000 0.000 0.000
Ba has 6 As/Cl at 3.23–3.38 Å.

The relaxation of Ba2AsCl on the coarser k-mesh, printed by the script:
step  energy/eV  volume/Å³  force/(eV/Å)  pressure/GPa  cycles
   1  -82.83631    147.326        0.0287        -0.522       9
   2  -82.84343    144.398        0.0272         0.025      11
   3  -82.84747    143.681         0.007         0.049      10

VASP's OSZICAR for Ba2AsCl, on the final 6×6×3 k-mesh:
       N       E                     dE             d eps       ncg     rms          rms(c)
DAV:   1    -0.828720240386E+02   -0.82872E+02   -0.15911E+00  2488   0.891E+00    0.132E+00
DAV:   2    -0.828554569961E+02    0.16567E-01   -0.11445E-01  3308   0.344E+00    0.855E-01
DAV:   3    -0.828493568231E+02    0.61002E-02   -0.45754E-02  3064   0.132E+00    0.221E-01
DAV:   4    -0.828488717385E+02    0.48508E-03   -0.88380E-03  2556   0.792E-01    0.168E-01
DAV:   5    -0.828488867096E+02   -0.14971E-04   -0.87350E-04  3248   0.242E-01    0.494E-02
DAV:   6    -0.828488943968E+02   -0.76872E-05   -0.84458E-05  2984   0.856E-02    0.292E-02
DAV:   7    -0.828489036197E+02   -0.92229E-05   -0.39246E-05  2624   0.340E-02    0.102E-02
DAV:   8    -0.828488991139E+02    0.45058E-05   -0.50768E-06  2856   0.165E-02    0.487E-03
DAV:   9    -0.828488997151E+02   -0.60117E-06   -0.72275E-07  1880   0.677E-03
   1 F= -.82848900E+02 E0= -.82848900E+02  d E =-.151096E-17

BeAs2, as DFT relaxed it:
C2/c; a 10.747, b 10.738, c 8.269, α 90.0, β 108.8, γ 90.0
Be 8f 0.670 0.439 0.923
Be 8f 0.917 0.686 0.923
As 4e 0.000 0.949 0.250
As 8f 0.261 0.688 0.249
As 4e 0.000 0.426 0.250
As 8f 0.079 0.812 0.069
As 8f 0.831 0.563 0.072
Be has 4 As at 2.20–2.27 Å; As–As contacts of 2.43–2.44 Å.

The relaxation of BeAs2 on the coarser k-mesh, printed by the script:
step   energy/eV  volume/Å³  force/(eV/Å)  pressure/GPa  cycles
   1  -268.62877    457.102        0.1119        -0.979      10
   2  -268.63654    448.021        0.1297         0.575      10
   3  -268.68254    451.218        0.0188         0.144      10
   4  -268.68264    452.081        0.0018        -0.184      12
   5  -268.68292    451.537        0.0039        -0.096      11

VASP's OSZICAR for BeAs2, on the final 3×3×3 k-mesh:
       N       E                     dE             d eps       ncg     rms          rms(c)
DAV:   1    -0.269195483923E+03   -0.26920E+03   -0.69930E+00  3376   0.129E+01    0.198E+00
DAV:   2    -0.269163720329E+03    0.31764E-01   -0.23349E-01  3736   0.633E+00    0.111E+00
DAV:   3    -0.269157350838E+03    0.63695E-02   -0.96280E-02  3944   0.278E+00    0.241E-01
DAV:   4    -0.269158951263E+03   -0.16004E-02   -0.25366E-02  3472   0.215E+00    0.156E-01
DAV:   5    -0.269159080358E+03   -0.12910E-03   -0.37458E-03  4512   0.126E+00    0.531E-02
DAV:   6    -0.269159238219E+03   -0.15786E-03   -0.20364E-03  3528   0.538E-01    0.235E-02
DAV:   7    -0.269159271893E+03   -0.33675E-04   -0.59218E-04  3480   0.311E-01    0.111E-02
DAV:   8    -0.269159270018E+03    0.18757E-05   -0.11937E-04  2936   0.205E-01    0.424E-03
DAV:   9    -0.269159283683E+03   -0.13665E-04   -0.10311E-04  2696   0.869E-02    0.322E-03
DAV:  10    -0.269159286076E+03   -0.23928E-05   -0.14157E-05  2304   0.463E-02
   1 F= -.26915929E+03 E0= -.26915929E+03  d E =-.169494E-13

Be, as DFT relaxed it:
P63/mmc; a 2.262, b 2.262, c 3.568, α 90.0, β 90.0, γ 120.0
Be 2d 0.333 0.667 0.750
Be has 12 neighbours at 2.21–2.26 Å.

The relaxation of Be on the coarser k-mesh, printed by the script:
step  energy/eV  volume/Å³  force/(eV/Å)  pressure/GPa  cycles
   1   -8.66126     15.876             0        -0.381       6
   2   -8.66134     15.817             0         0.094       6

VASP's OSZICAR for Be, on the final 17×17×9 k-mesh:
       N       E                     dE             d eps       ncg     rms          rms(c)
DAV:   1    -0.867605097865E+01   -0.86761E+01   -0.17668E-01  5752   0.208E+00    0.206E-01
DAV:   2    -0.867557843737E+01    0.47254E-03   -0.80349E-04  6864   0.129E-01    0.126E-01
DAV:   3    -0.867538597527E+01    0.19246E-03   -0.86875E-05  6144   0.429E-02    0.423E-03
DAV:   4    -0.867538564998E+01    0.32529E-06   -0.64252E-07  6808   0.359E-03    0.219E-03
DAV:   5    -0.867538489975E+01    0.75023E-06   -0.10049E-07  4232   0.165E-03    0.135E-04
DAV:   6    -0.867538486510E+01    0.34652E-07   -0.15009E-09  3384   0.207E-04
   1 F= -.86753849E+01 E0= -.86750697E+01  d E =-.630237E-03

MgCl2, as DFT relaxed it:
R-3m; a 3.616, b 3.616, c 17.506, α 90.0, β 90.0, γ 120.0
Mg 3a 0.000 0.000 0.000
Cl 6c 0.000 0.000 0.745
Mg has 6 Cl at 2.50 Å.

The relaxation of MgCl2 on the coarser k-mesh, printed by the script:
step  energy/eV  volume/Å³  force/(eV/Å)  pressure/GPa  cycles
   1  -22.14398     70.242        0.0063        -0.762       8
   2  -22.15046     68.841        0.0116         -0.55       8
   3  -22.15561     65.255        0.0065         0.191       8
   4  -22.15662     66.333        0.0014         0.028      10
   5  -22.15673     66.087        0.0001         0.066       8

VASP's OSZICAR for MgCl2, on the final 8×8×4 k-mesh:
       N       E                     dE             d eps       ncg     rms          rms(c)
DAV:   1    -0.221572553572E+02   -0.22157E+02   -0.58276E-01  3600   0.292E+00    0.103E+00
DAV:   2    -0.221570283883E+02    0.22697E-03   -0.74570E-03  5008   0.364E-01    0.665E-01
DAV:   3    -0.221568796996E+02    0.14869E-03   -0.29090E-03  4336   0.161E-01    0.404E-02
DAV:   4    -0.221568504506E+02    0.29249E-04   -0.14544E-04  4496   0.431E-02    0.238E-02
DAV:   5    -0.221568507188E+02   -0.26822E-06   -0.26609E-05  4976   0.175E-02    0.110E-02
DAV:   6    -0.221568523225E+02   -0.16037E-05   -0.13520E-06  4368   0.534E-03    0.684E-03
DAV:   7    -0.221568532349E+02   -0.91238E-06   -0.40852E-07  4624   0.303E-03    0.157E-03
DAV:   8    -0.221568533594E+02   -0.12450E-06   -0.61329E-08  2912   0.735E-04
   1 F= -.22156853E+02 E0= -.22156853E+02  d E =-.213384E-22

Ba2BeAs2, as DFT relaxed it:
Ibam; a 6.779, b 13.288, c 6.311, α 90.0, β 90.0, γ 90.0
Ba 8j 0.803 0.139 0.000
Be 4b 0.500 0.000 0.750
As 8j 0.814 0.400 0.000
Ba has 6 As at 3.27–3.50 Å; Be has 4 As at 2.42 Å.

The relaxation of Ba2BeAs2 on the coarser k-mesh, printed by the script:
step   energy/eV  volume/Å³  force/(eV/Å)  pressure/GPa  cycles
   1  -186.33209    286.588        0.1015        -0.315       9
   2  -186.32907    280.895        0.1013         0.526      11
   3  -186.33939    284.266        0.0099         0.019      11

VASP's OSZICAR for Ba2BeAs2, on the final 4×4×4 k-mesh:
       N       E                     dE             d eps       ncg     rms          rms(c)
DAV:   1    -0.186391649017E+03   -0.18639E+03   -0.38416E+00  2856   0.116E+01    0.164E+00
DAV:   2    -0.186371587902E+03    0.20061E-01   -0.18757E-01  3748   0.405E+00    0.103E+00
DAV:   3    -0.186365627448E+03    0.59605E-02   -0.96899E-02  3440   0.144E+00    0.251E-01
DAV:   4    -0.186364705546E+03    0.92190E-03   -0.16345E-02  3124   0.103E+00    0.188E-01
DAV:   5    -0.186364883162E+03   -0.17762E-03   -0.16316E-03  3960   0.257E-01    0.763E-02
DAV:   6    -0.186364913000E+03   -0.29838E-04   -0.13922E-04  3280   0.709E-02    0.252E-02
DAV:   7    -0.186364919614E+03   -0.66140E-05   -0.70372E-05  3256   0.425E-02    0.884E-03
DAV:   8    -0.186364917299E+03    0.23142E-05   -0.12303E-05  2336   0.270E-02
   1 F= -.18636492E+03 E0= -.18636492E+03  d E =-.297708E-22

BaBe3As3, as DFT relaxed it:
Pm-3n; a 6.416, b 6.416, c 6.416, α 90.0, β 90.0, γ 90.0
Ba 2a 0.500 0.500 0.500
Be 6d 0.500 0.000 0.750
As 6c 0.000 0.500 0.750
Ba has 12 As at 3.59 Å; Be has 4 As at 2.27 Å.

The relaxation of BaBe3As3 on the coarser k-mesh, printed by the script:
step   energy/eV  volume/Å³  force/(eV/Å)  pressure/GPa  cycles
   1  -175.25464    263.887             0         0.088       9
   2  -175.23394      269.2             0          -1.3       9
   3   -175.2547    264.168             0        -0.027       9

VASP's OSZICAR for BaBe3As3, on the final 5×5×5 k-mesh:
       N       E                     dE             d eps       ncg     rms          rms(c)
DAV:   1    -0.175234933549E+03   -0.17523E+03   -0.40674E+00  1768   0.109E+01    0.148E+00
DAV:   2    -0.175208165809E+03    0.26768E-01   -0.20450E-01  2240   0.393E+00    0.945E-01
DAV:   3    -0.175196903608E+03    0.11262E-01   -0.11890E-01  2232   0.174E+00    0.292E-01
DAV:   4    -0.175195356941E+03    0.15467E-02   -0.20724E-02  2080   0.110E+00    0.187E-01
DAV:   5    -0.175195533174E+03   -0.17623E-03   -0.19802E-03  2568   0.305E-01    0.117E-01
DAV:   6    -0.175195510597E+03    0.22577E-04   -0.38063E-04  2392   0.162E-01    0.234E-02
DAV:   7    -0.175195505063E+03    0.55337E-05   -0.47745E-05  2080   0.434E-02    0.118E-02
DAV:   8    -0.175195502798E+03    0.22650E-05   -0.39968E-06  1168   0.239E-02
   1 F= -.17519550E+03 E0= -.17518275E+03  d E =-.254992E-01

Ba8As5Cl, as DFT relaxed it:
I-4; a 9.915, b 9.915, c 9.906, α 90.0, β 90.0, γ 90.0
Ba 8g 0.426 0.326 0.693
Ba 8g 0.313 0.931 0.435
As 8g 0.129 0.247 0.877
As 2b 0.000 0.000 0.500
Cl 2c 0.000 0.500 0.250
Ba has 5 or 6 As/Cl at 3.22–3.67 Å.

The relaxation of Ba8As5Cl on the coarser k-mesh, printed by the script:
step   energy/eV  volume/Å³  force/(eV/Å)  pressure/GPa  cycles
   1  -318.12854    497.911        0.0647        -0.592       8
   2  -318.15284    488.019        0.0663        -0.032      10
   3  -318.16026    485.951        0.0063         0.071      11
   4  -318.16051    486.891        0.0008        -0.002      14

VASP's OSZICAR for Ba8As5Cl, on the final 4×4×4 k-mesh:
       N       E                     dE             d eps       ncg     rms          rms(c)
DAV:   1    -0.318223577062E+03   -0.31822E+03   -0.59473E+00  3328   0.108E+01    0.251E+00
DAV:   2    -0.318185499408E+03    0.38078E-01   -0.32775E-01  3920   0.320E+00    0.141E+00
DAV:   3    -0.318163893054E+03    0.21606E-01   -0.24191E-01  3952   0.147E+00    0.406E-01
DAV:   4    -0.318162238598E+03    0.16545E-02   -0.35677E-02  3744   0.993E-01    0.333E-01
DAV:   5    -0.318162727875E+03   -0.48928E-03   -0.22074E-03  4208   0.281E-01    0.129E-01
DAV:   6    -0.318162483465E+03    0.24441E-03   -0.15955E-03  4080   0.149E-01    0.297E-02
DAV:   7    -0.318162520310E+03   -0.36845E-04   -0.17947E-04  3608   0.474E-02    0.253E-02
DAV:   8    -0.318162516514E+03    0.37957E-05   -0.81920E-06  2400   0.225E-02
   1 F= -.31816252E+03 E0= -.31816252E+03  d E =-.138171E-16

BaCl2, as DFT relaxed it:
Fm-3m; a 7.288, b 7.288, c 7.288, α 90.0, β 90.0, γ 90.0
Ba 4a 0.000 0.000 0.000
Cl 8c 0.250 0.250 0.750
Ba has 8 Cl at 3.16 Å.

The relaxation of BaCl2 on the coarser k-mesh, printed by the script:
step  energy/eV  volume/Å³  force/(eV/Å)  pressure/GPa  cycles
   1  -47.81908     98.719             0        -0.555       9
   2  -47.82247     96.758             0         0.109       9

VASP's OSZICAR for BaCl2, on the final 6×6×6 k-mesh:
       N       E                     dE             d eps       ncg     rms          rms(c)
DAV:   1    -0.478250515621E+02   -0.47825E+02   -0.67438E-01  1152   0.462E+00    0.105E+00
DAV:   2    -0.478232395757E+02    0.18120E-02   -0.18151E-02  1680   0.826E-01    0.726E-01
DAV:   3    -0.478224560941E+02    0.78348E-03   -0.62221E-03  1632   0.367E-01    0.147E-01
DAV:   4    -0.478224384956E+02    0.17599E-04   -0.62239E-04  1360   0.116E-01    0.835E-02
DAV:   5    -0.478224723285E+02   -0.33833E-04   -0.83353E-05  1424   0.427E-02    0.217E-02
DAV:   6    -0.478224733039E+02   -0.97539E-06   -0.15471E-05  1552   0.149E-02    0.116E-02
DAV:   7    -0.478224761639E+02   -0.28600E-05   -0.22950E-06  1408   0.883E-03    0.473E-03
DAV:   8    -0.478224756910E+02    0.47293E-06   -0.18496E-07  1088   0.241E-03
   1 F= -.47822476E+02 E0= -.47822476E+02  d E =-.112808E-16

The lowest states of the two searches for Be3As2, in the potential:
group   atoms  Å³/atom  meV/atom
P-421m     10    14.09       0.0
P-421m     10    14.09       0.0
P21/c      20    14.79       4.8
P21/c      20    15.27       6.1
P1         30    14.26       8.0
C2/m       10    15.35      10.6
C2         30    14.29      10.8
P2         30    14.10      14.7
I-42d      10    14.56      23.2
Pmn21      30    14.99      23.7
I-4        30    14.54      26.6
Cm         20    14.85      27.4

The lowest of them:
P-421m; a 5.973, b 5.973, c 3.949, α 90.0, β 90.0, γ 90.0
Be 4e 0.636 0.864 0.747
Be 2b 0.000 0.000 0.500
As 4e 0.268 0.768 0.765
Be has 4 As at 2.22–2.36 Å.

The lowest states of the two searches for Mg2BeAs2, in the potential:
group  atoms  Å³/atom  meV/atom
I-42d     10    17.44       0.0
I-42d     10    17.44       0.0
P2/c      20    18.48       8.3
P21/c     20    17.75      11.2
P21/c     20    17.75      11.2
Aem2      20    17.50      14.3
P-1       20    18.38      16.1
P1        20    18.46      16.6
P1        20    18.46      16.6
Pc        20    18.55      19.2
P1        20    18.43      20.7
C2        20    17.50      21.1

The lowest of them:
I-42d; a 5.693, b 5.693, c 10.761, α 90.0, β 90.0, γ 90.0
Mg 8d 0.327 0.250 0.125
Be 4a 0.000 0.500 0.250
As 8d 0.250 0.211 0.875
Mg has 6 As at 2.63–3.06 Å; Be has 4 As at 2.30 Å.

The lowest states of the two searches for Mg7Be2As6, in the potential:
group  atoms  Å³/atom  meV/atom
P31m      15    19.56       0.0
R3        15    19.73       5.9
Cm        15    19.37       8.2
Cm        15    19.37       8.2
P1        30    19.39       9.2
Pc        30    19.34       9.8
P1        30    19.41      10.2
P1        30    19.46      10.9
P3        15    19.41      11.9
P1        30    19.40      12.6
P1        30    19.55      14.2
C2/m      15    19.30      14.6

The lowest of them:
P31m; a 7.002, b 7.002, c 6.908, α 90.0, β 90.0, γ 120.0
Mg 3c 0.000 0.365 0.526
Mg 1a 0.000 0.000 0.257
Mg 3c 0.000 0.704 0.887
Be 2b 0.667 0.333 0.062
As 2b 0.667 0.333 0.716
As 3c 0.000 0.358 0.146
As 1a 0.000 0.000 0.640
Mg has 4 or 6 As at 2.59–3.01 Å; Be has 4 As at 2.32–2.39 Å.

The lowest states of the two searches for BaBe2As2, in the potential:
group   atoms  Å³/atom  meV/atom
I4/mmm      5    19.36       0.0
I4/mmm      5    19.35       0.0
C2/m       10    19.80      46.6
C2/m       10    19.80      46.6
Pnma       20    19.23      48.6
Pnma       20    19.23      48.6
Fddd       10    19.62      49.8
Fddd       10    19.61      49.8
P21/m      10    20.88      56.5
P21/m      10    20.89      56.5
Pnma       20    20.18      58.6
Pnma       20    20.18      58.6

The lowest of them:
I4/mmm; a 3.843, b 3.843, c 13.106, α 90.0, β 90.0, γ 90.0
Ba 2b 0.500 0.500 0.000
Be 4d 0.000 0.500 0.750
As 4e 0.000 0.000 0.850
Ba has 8 As at 3.35 Å; Be has 4 As at 2.33 Å.

The lowest states of the two searches for BaMgBeAs2, in the potential:
group  atoms  Å³/atom  meV/atom
P21/m     20    22.44       0.0
Imma      20    22.47       1.7
Cmmm      20    22.43       3.2
P-1       20    22.41       8.9
P-1       20    22.43       8.9
P-1       20    22.43       8.9
P1        20    22.41       9.4
P1        20    22.41       9.4
P-1       20    22.41       9.6
P2/c      20    22.42       9.6
P2        20    22.40       9.9
Cccm      10    22.40      10.2

The lowest of them:
P21/m; a 7.253, b 5.795, c 11.053, α 90.0, β 105.0, γ 90.0
Ba 2e 0.378 0.750 0.857
Ba 2e 0.113 0.250 0.619
Mg 4f 0.867 0.499 0.866
Be 4f 0.615 0.001 0.611
As 2e 0.820 0.750 0.056
As 2e 0.888 0.750 0.675
As 2e 0.568 0.250 0.772
As 2e 0.647 0.250 0.451
Ba has 8 As at 3.24–4.02 Å; Mg has 4 As at 2.59–2.65 Å; Be has 4 As at 2.34–2.41 Å.

The lowest states of the two searches for Ba2AsCl, in the potential:
group    atoms  Å³/atom  meV/atom
C2/c        16    35.48       0.0
R-3m         4    35.49       0.3
R-3m         4    35.49       0.3
I41/amd      8    35.39       0.3
I41/amd      8    35.39       0.3
C2/m        12    35.45       0.5
C2/m        12    35.45       0.5
Cccm        32    35.44       0.6
C2          12    35.40       0.7
C2          12    35.40       0.7
C2          24    35.40       1.1
Fd-3m       16    35.68       3.3

The lowest of them:
C2/c; a 9.249, b 18.570, c 8.032, α 90.0, β 124.6, γ 90.0
Ba 8f 0.756 0.687 0.733
Ba 8f 0.759 0.562 0.268
As 4e 0.500 0.940 0.250
As 4e 0.500 0.685 0.250
Cl 4e 0.000 0.936 0.250
Cl 4e 0.500 0.811 0.750
Ba has 6 As/Cl at 3.19–3.43 Å.

The lowest states of the two searches for Mg2AsCl, in the potential:
group    atoms  Å³/atom  meV/atom
P21/m        8    22.17       0.0
P21/m        8    22.17       0.0
I41/amd      8    21.49      17.3
I41/amd      8    21.49      17.3
P1          12    22.43      21.0
P21/m       32    21.94      22.6
Pm          20    22.08      29.1
P-1         16    21.73      32.1
P-1         16    21.73      32.1
Cmcm         8    24.30      33.8
Cmcm         8    24.28      33.8
C2/m        24    21.46      34.8

The lowest of them:
P21/m; a 4.112, b 4.754, c 9.129, α 90.0, β 96.3, γ 90.0
Mg 2e 0.256 0.750 0.533
Mg 2e 0.158 0.750 0.161
As 2e 0.709 0.750 0.344
Cl 2e 0.770 0.750 0.923
Mg has 4 or 5 As/Cl at 2.53–2.68 Å.

The lowest states of the two searches for Mg3AsCl3, in the potential:
group  atoms  Å³/atom  meV/atom
C2/m      14    20.53       0.0
P21/m     14    21.00       1.2
P21/m     14    21.00       1.2
Pm-3m      7    20.63      10.1
Pm-3m      7    20.63      10.1
Amm2      21    21.14      11.6
Pmma      14    21.52      16.8
C2/c      28    22.74      19.2
P21/m     14    24.94      20.6
Amm2       7    22.17      21.4
Amm2       7    22.18      21.4
Pnma      28    21.47      22.6

The lowest of them:
C2/m; a 13.237, b 3.708, c 12.734, α 90.0, β 113.1, γ 90.0
Mg 4i 0.761 0.500 0.107
Mg 2c 0.000 0.000 0.500
Mg 2b 0.000 0.500 0.000
Mg 4i 0.980 0.500 0.741
As 4i 0.906 0.000 0.099
Cl 4i 0.104 0.500 0.630
Cl 4i 0.674 0.000 0.187
Cl 4i 0.879 0.000 0.604
Mg has 5 or 6 As/Cl at 2.45–2.79 Å.

The lowest states of the two searches for Ba4Mg3As2Cl8, in the potential:
group  atoms  Å³/atom  meV/atom
Cm        17    26.53       0.0
P1        34    26.58       0.4
P1        34    27.30      13.0
P-1       34    27.56      15.4
P1        34    27.25      17.2
C2        17    27.27      17.5
Cm        34    26.50      18.8
Cm        34    27.86      21.0
Cm        34    27.76      25.4
P-1       34    26.92      28.9
P1        34    26.89      32.3
P1        17    26.89      32.5

The lowest of them:
Cm; a 26.360, b 4.447, c 7.695, α 90.0, β 90.5, γ 90.0
Ba 2a 0.549 0.000 0.682
Ba 2a 0.952 0.000 0.202
Ba 2a 0.729 0.500 0.687
Ba 2a 0.639 0.000 0.181
Mg 2a 0.816 0.500 0.067
Mg 2a 0.883 0.500 0.714
Mg 2a 0.829 0.000 0.480
As 2a 0.866 0.500 0.365
As 2a 0.828 0.000 0.837
Cl 2a 0.971 0.000 0.597
Cl 2a 0.738 0.000 0.416
Cl 2a 0.623 0.500 0.466
Cl 2a 0.952 0.500 0.922
Cl 2a 0.528 0.000 0.295
Cl 2a 0.723 0.500 0.086
Cl 2a 0.660 0.000 0.797
Cl 2a 0.570 0.500 0.973
Ba has 8 or 9 As/Cl at 3.01–3.61 Å; Mg has 4 As/Cl at 2.41–2.86 Å.

The lowest states of the two searches for Ba4MgBe2As2Cl8, in the potential:
group  atoms  Å³/atom  meV/atom
C2/c      34    28.04       0.0
Cc        34    27.80       7.7
P1        34    28.45      12.6
P1        34    28.03      13.7
P1        34    27.93      16.0
P1        34    28.45      17.2
P1        34    26.45      59.0
P1        34    26.57      59.4
P1        34    26.39      59.5
P1        34    26.37      60.3
P1        34    26.75      60.9
P1        34    26.53      61.4

The lowest of them:
C2/c; a 35.602, b 7.457, c 7.187, α 90.0, β 91.8, γ 90.0
Ba 8f 0.599 0.244 0.722
Ba 8f 0.801 0.751 0.258
Mg 4e 0.000 0.126 0.750
Be 8f 0.517 0.976 0.621
As 8f 0.545 0.090 0.382
Cl 8f 0.544 0.439 0.984
Cl 8f 0.650 0.995 0.484
Cl 8f 0.852 0.998 0.020
Cl 8f 0.750 0.999 0.999
Ba has 8 As/Cl at 3.12–3.49 Å; Mg has 6 As/Cl at 2.54–2.80 Å; Be has 3 As at 2.15–2.24 Å.

The lowest states of the two searches for Ba2Mg2BeAs2Cl4, in the potential:
group  atoms  Å³/atom  meV/atom
P-1       22    26.73       0.0
P1        22    25.71       3.7
P-1       22    26.37       4.3
P1        22    26.94       4.7
P1        22    26.80      10.4
P-1       22    27.30      14.2
P1        44    25.31      14.5
P1        44    25.45      14.7
P1        22    26.97      15.1
P-1       22    24.38      15.3
P1        22    26.94      15.4
P1        22    26.57      16.4

The lowest of them:
P-1; a 6.783, b 7.278, c 12.516, α 76.6, β 78.0, γ 87.7
Ba 2i 0.453 0.185 0.657
Ba 2i 0.075 0.296 0.350
Mg 2i 0.093 0.883 0.094
Mg 2i 0.508 0.734 0.949
Be 2i 0.898 0.617 0.030
As 2i 0.283 0.138 0.928
As 2i 0.195 0.537 0.085
Cl 2i 0.750 0.502 0.496
Cl 2i 0.748 0.012 0.485
Cl 2i 0.109 0.898 0.279
Cl 2i 0.462 0.754 0.757
Ba has 7 As/Cl at 3.04–3.33 Å; Mg has 4 As/Cl at 2.36–2.80 Å; Be has 3 As at 2.21–2.27 Å.

The lowest states of the two searches for BaMgAsCl, in the potential:
group   atoms  Å³/atom  meV/atom
R-3m        8    28.62       0.0
R-3m        8    28.62       0.0
P21/m      24    27.50       0.8
P21/m      16    27.95       2.2
P21/m      24    27.50       3.1
Pmm2       24    28.02       5.3
P21/m      24    28.61       5.5
P4/nmm      8    26.83      14.7
P-3m1       8    29.62      16.9
C2/m        8    29.88      18.0
C2/m       24    27.84      21.1
P21/m      24    27.94      21.5

The lowest of them:
R-3m; a 4.607, b 4.607, c 37.374, α 90.0, β 90.0, γ 120.0
Ba 6c 0.667 0.333 0.935
Mg 6c 0.000 0.000 0.808
As 6c 0.000 0.000 0.880
Cl 6c 0.333 0.667 0.972
Ba has 7 As/Cl at 3.00–3.51 Å; Mg has 4 As at 2.67–2.77 Å.
